# A swap for F1-1: KRb4Mg9Au4H27

Its self-consistent runs, the preliminary ones and those for corrections included. Energies and band edges depend on the cutoff and k-points, and different programs and functionals share no zero. A gap that is reported also takes in k-points off these meshes
| Program | Functional | Cutoff (eV) | Cell | Å³/atom | k-points | Energy (eV) | Band edges on its mesh (eV) | Pressure (GPa) | Largest force (eV/Å) |
| --- | --- | --- | --- | --- | --- | --- | --- | --- | --- |
| Our DFT code | r2scan+rvv10 | 500 | Rb4K1Mg9Au4H27 | 14.770 | 10 | −85063.40467 | 3.5669 6.1104 | 0.040 | 0.0386 |
| Our DFT code | r2scan+rvv10 | 500 | Rb4K1Mg9Au4H27 | 14.778 | 10 | −85063.40634 | 3.5755 6.1101 | −0.004 | 0.0050 |
| Our DFT code | r2scan+rvv10 | 500 | Rb4K1Mg9Au4H27 | 14.778 | 36 | −85063.40594 | 3.5840 6.0754 | −0.003 | 0.0054 |
| Our DFT code | r2scan+rvv10 | 500 | Rb12K3Mg27Au12H81 | 14.778 | 3 | −255190.19618 | 3.6076 6.0971 | −0.006 | 0.0121 |
| Our DFT code | r2scan+rvv10 (spin) | 500 | Rb12K3Mg27Au12H81 | 14.778 | 3 | −255190.19618 | 3.6076 6.0971 | −0.006 | 0.0120 |
| Our DFT code | r2scan+rvv10 | 500 | Rb12K3Mg27Au12H81 | 14.778 | 3 | −255190.18834 | 3.5996 6.0970 | −0.005 | 0.0150 |
| Our DFT code | r2scan+rvv10 (spin) | 500 | Rb12K3Mg27Au12H81 | 14.778 | 3 | −255190.18834 | 3.5996 6.0970 | −0.005 | 0.0150 |
| Our DFT code | r2scan+rvv10 | 500 | Rb12K3Mg27Au12H81 | 14.778 | 3 | −255190.19012 | 3.5936 6.0961 | −0.007 | 0.0034 |
| Our DFT code | r2scan+rvv10 (spin) | 500 | Rb12K3Mg27Au12H81 | 14.778 | 3 | −255190.19012 | 3.5936 6.0961 | −0.007 | 0.0035 |
| Our DFT code | r2scan+rvv10 | 500 | Rb4K1Mg9Au4H27 | 14.778 | 19 | −85063.40597 | 3.5783 6.1126 | −0.003 | 0.0054 |
| Our DFT code | r2scan+rvv10 | 500 | Rb4K1Mg9Au4H27 | 14.778 | 10 | −85063.40634 | 3.5755 6.1101 |  |  |
| Our DFT code | r2scan+rvv10 | 500 | Rb4K1Mg9Au4H27 | 14.778 | 7 | −85063.40564 | 3.5840 6.1141 | −0.003 | 0.0060 |
| Our DFT code | r2scan+rvv10 | 500 | Rb12K3Mg27Au12H81 | 14.778 | 7 | −255190.19681 | 3.6035 6.0953 | −0.006 | 0.0118 |
| Our DFT code | r2scan+rvv10 | 500 | Rb12K3Mg27Au12H81 | 14.778 | 7 | −255190.19078 | 3.5884 6.0942 | −0.007 | 0.0035 |
| Our DFT code | r2scan+rvv10 | 500 | Rb12K3Mg27Au12H81 | 14.778 | 7 | −255190.18899 | 3.5953 6.0945 | −0.005 | 0.0145 |
| Our DFT code | r2scan+rvv10 | 500 | Rb12K3Mg27Au12H81 | 14.778 | 3 | −255190.21593 | 3.5840 6.1163 | 0.004 | 0.0207 |
| Our DFT code | r2scan+rvv10 | 500 | Rb12Au12K3Mg27H81 | 14.778 | 3 | −255188.47189 | 3.8265 6.0552 | 0.017 | 0.0118 |
| Our DFT code | r2scan+rvv10 (spin) | 500 | Rb12Au12K3Mg27H81 | 14.778 | 3 | −255188.47189 | 3.8265 6.0552 | 0.017 | 0.0118 |
| Our DFT code | r2scan+rvv10 | 500 | Rb12Au12K3Mg27H81 | 14.778 | 3 | −255188.34072 | 3.8702 6.0661 | 0.157 | 0.0059 |
| Our DFT code | r2scan+rvv10 (spin) | 500 | Rb12Au12K3Mg27H81 | 14.778 | 3 | −255188.34072 | 3.8702 6.0661 | 0.157 | 0.0059 |
| Our DFT code | r2scan+rvv10 | 500 | Rb12Au12K3Mg27H81 | 14.778 | 3 | −255187.83677 | 3.6549 6.0728 | 0.239 | 0.0076 |
| Our DFT code | r2scan+rvv10 (spin) | 500 | Rb12Au12K3Mg27H81 | 14.778 | 3 | −255187.83677 | 3.6549 6.0728 | 0.239 | 0.0076 |
| Our DFT code | r2scan+rvv10 | 500 | Rb12Au12K3Mg27H81 | 14.778 | 7 | −255188.47423 | 3.8256 6.0320 | 0.016 | 0.0112 |
| Our DFT code | r2scan+rvv10 | 500 | Rb12Au12K3Mg27H81 | 14.778 | 7 | −255188.34221 | 3.8686 6.0461 | 0.157 | 0.0053 |
| Our DFT code | r2scan+rvv10 | 500 | Rb12K3Mg27Au12H81 | 14.778 | 3 | −255190.19050 | 3.6668 6.0829 | 0.039 | 0.0211 |
| Our DFT code | r2scan+rvv10 | 500 | Rb12K3Mg27Au12H81 | 14.778 | 7 | −255190.19164 | 3.6646 6.0800 | 0.039 | 0.0220 |
